# Powder patterns and thermal motion: Ca9Ge4Kr5O27, polymorph S3

DFT here is VASP in r²SCAN+rVV10. “The potential” is a learned interatomic potential.

The nominal charges in Ca9Ge4Kr5O27 are Ca +2, Ge +4, Kr +4 and O -2.

Conventional cell of polymorph S3 in DFT, without thermal expansion
| Space group | a (Å) | b | c | α (°) | β | γ |
| --- | --- | --- | --- | --- | --- | --- |
| P1 | 5.786 | 8.289 | 17.625 | 78.4 | 81.8 | 88.6 |

Its highest X-ray peaks from 2θ = 3.1° to 70°, simulated for a wavelength of 1.5406 Å and lines 0.12° wide, each given by the reflection that adds the most at its top
| h k l | d (Å) | 2θ (°) | Peak's height (highest = 100) |
| --- | --- | --- | --- |
| 0 0 1 | 17.092 | 5.17 | 100 |
| 0 1 5 | 3.404 | 26.16 | 10 |
| 1 −2 1 | 3.208 | 27.79 | 8 |
| 1 −2 2 | 3.010 | 29.65 | 8 |
| 0 2 5 | 2.919 | 30.61 | 8 |
| 1 1 −4 | 2.844 | 31.42 | 13 |

Mean square displacements in S3 at 300 K, in the learned potential (Å²)
| O | Ca | Ge | Kr |
| --- | --- | --- | --- |
| 0.0744 | 0.0171 | 0.0135 | 0.2059 |

Limits and warnings
Texture, absorption, anomalous scattering and diffuse scattering are left out.
The peaks' angles have no error bar, since the learned potential's relaxed structure is too far from DFT's for their lines to be compared.
No thermal expansion could be calculated for S3, so its cell is the static one, and a warm sample's lines would shift.
The neutron pattern is the nuclei's alone, with no magnetic lines.
For these phonons DFT's structure of S3 was relaxed afresh in the learned potential, which changed it by 4.8% in volume and up to 0.69 Å in an atom's place. Only the thermal motion and expansion come from the result, which can differ from the search's structure too.
With the force constants interpolated between the supercell's own wave vectors, S3 has imaginary modes down to 0.25i THz, which are left out of any sum that meets them. At q = (−1/2, 1/2, −1) in the conventional cell's reciprocal axes, interpolation gives 0.25i THz, and a supercell that holds that wave vector gives 0.25i THz. So the potential has a weak instability there, and values that hang on the lowest modes are unsure.
In S3 75% of the rms force at 100 K isn't harmonic, so its values at that temperature and above are rough.
No separate long-range electric term is added to the phonons, so the splitting of longitudinal from transverse optical modes is missing at Γ and rough near it.
